# A search for the voltage window for S2: ErAs3O9

Its self-consistent runs, the preliminary ones and those for corrections included. Energies and band edges depend on the cutoff and k-points, and different programs and functionals share no zero
| Program | Functional | Cutoff (eV) | Cell | Å³/atom | k-points | Energy (eV) | Pressure (GPa) | Largest force (eV/Å) |
| --- | --- | --- | --- | --- | --- | --- | --- | --- |
| VASP | r2scan+rvv10 (spin) | 500 | As8O20 | 12.287 | 9 | −264.60249 |  | 0.0824 |
| VASP | r2scan+rvv10 | 600 | As8O20 | 12.138 | 6 | −264.63258 | −0.054 | 0.0322 |
| VASP | r2scan+rvv10 | 600 | As8O20 | 12.138 | 18 | −264.64078 | −0.045 | 0.0331 |
| VASP | r2scan+rvv10 (spin, 4f in the core) | 500 | Er2As2O8 | 12.832 | 9 | −174.24599 |  | 0.4614 |
| VASP | r2scan+rvv10 (4f in the core) | 600 | Er2As2O8 | 12.645 | 6 | −174.27103 | 0.006 | 0.0028 |
| VASP | r2scan+rvv10 (4f in the core) | 600 | Er2As2O8 | 12.645 | 18 | −174.27216 | 0.001 | 0.0043 |
| VASP | r2scan+rvv10 (spin) | 500 | As8O16 | 14.056 | 9 | −237.00741 |  | 0.1662 |
| VASP | r2scan+rvv10 | 600 | As8O16 | 13.370 | 6 | −237.08658 | 0.085 | 0.0132 |
| VASP | r2scan+rvv10 | 600 | As8O16 | 13.370 | 18 | −237.09270 | 0.038 | 0.0136 |
| VASP | r2scan+rvv10 (spin) | 500 | Li2As2O6 | 9.492 | 14 | −89.01656 |  | 0.0534 |
| VASP | r2scan+rvv10 | 600 | Li2As2O6 | 9.373 | 10 | −89.03248 | −0.016 | 0.0138 |
| VASP | r2scan+rvv10 | 600 | Li2As2O6 | 9.373 | 40 | −89.03263 | −0.014 | 0.0138 |
| VASP | r2scan+rvv10 (spin) | 500 | As8O12 | 16.687 | 10 | −209.26788 |  | 0.1628 |
| VASP | r2scan+rvv10 | 600 | As8O12 | 15.282 | 7 | −209.41395 | −0.103 | 0.0160 |
| VASP | r2scan+rvv10 | 600 | As8O12 | 15.282 | 29 | −209.41318 | −0.087 | 0.0164 |
| VASP | r2scan+rvv10 (spin, 4f in the core) | 500 | Er2As2O8 | 11.461 | 8 | −174.32654 |  | 0.4722 |
| VASP | r2scan+rvv10 (4f in the core) | 600 | Er2As2O8 | 11.257 | 8 | −174.37493 | −0.053 | 0.0368 |
| VASP | r2scan+rvv10 (4f in the core) | 600 | Er2As2O8 | 11.257 | 26 | −174.37508 | −0.064 | 0.0360 |
